# A search for the whole electrode reaction for S1: In2Ni3Si3

Its self-consistent runs, the preliminary ones and those for corrections included. Energies and band edges depend on the cutoff and k-points, and different programs and functionals share no zero
| Program | Functional | Cutoff (eV) | Cell | Å³/atom | k-points | Energy (eV) | Pressure (GPa) | Largest force (eV/Å) |
| --- | --- | --- | --- | --- | --- | --- | --- | --- |
| VASP | r2scan+rvv10 (spin) | 500 | Si4Ni4 | 11.892 | 16 | −88.05225 |  | 0.0260 |
| VASP | r2scan+rvv10 | 600 | Si4Ni4 | 11.825 | 24 | −88.18248 | 0.073 | 0.0038 |
| VASP | r2scan+rvv10 (spin) | 500 | Si4Ni4 | 11.825 | 54 | −88.06355 |  | 0.0256 |
| VASP | r2scan+rvv10 | 500 | Si4Ni4 | 11.825 | 54 | −88.06354 |  | 0.0236 |
| VASP | r2scan+rvv10 | 600 | Si4Ni4 | 11.825 | 100 | −88.18128 | −0.004 | 0.0199 |
| VASP | r2scan+rvv10 (spin) | 500 | Li26In6 | 18.285 | 3 | −246.64157 |  | 0.0926 |
| VASP | r2scan+rvv10 | 600 | Li26In6 | 18.186 | 3 | −246.94818 | 0.023 | 0.0075 |
| VASP | r2scan+rvv10 | 600 | Li26In6 | 18.186 | 10 | −246.63065 | −0.139 | 0.0347 |
| VASP | r2scan+rvv10 (spin) | 500 | Li30Si8 | 15.609 | 3 | −200.65384 |  | 0.0386 |
| VASP | r2scan+rvv10 | 600 | Li30Si8 | 15.679 | 4 | −200.87439 | 0.052 | 0.0097 |
| VASP | r2scan+rvv10 | 600 | Li30Si8 | 15.679 | 10 | −200.82317 | −0.058 | 0.0156 |
| VASP | r2scan+rvv10 (spin) | 500 | Li1Si1Ni2 | 10.346 | 10 | −39.36153 |  | 0.0000 |
| VASP | r2scan+rvv10 (spin) | 600 | Li1Si1Ni2 | 10.236 | 16 | −39.46653 | 0.012 | 0.0000 |
| VASP | r2scan+rvv10 | 500 | Li1Si1Ni2 | 10.236 | 29 | −39.36133 |  | 0.0000 |
| VASP | r2scan+rvv10 (spin) | 500 | Li1Si1Ni2 | 10.236 | 29 | −39.35379 |  | 0.0000 |
| VASP | r2scan+rvv10 | 600 | Li1Si1Ni2 | 10.236 | 104 | −39.43631 | 0.025 | 0.0000 |
| VASP | r2scan+rvv10 (spin) | 500 | Li3Ni3Si2 | 10.745 | 10 | −70.03609 |  | 0.0945 |
| VASP | r2scan+rvv10 | 600 | Li3Ni3Si2 | 10.699 | 16 | −70.12626 | 0.006 | 0.0219 |
| VASP | r2scan+rvv10 (spin) | 500 | Li3Ni3Si2 | 10.699 | 35 | −70.03315 |  | 0.0616 |
| VASP | r2scan+rvv10 | 500 | Li3Ni3Si2 | 10.699 | 35 | −70.03316 |  | 0.0602 |
| VASP | r2scan+rvv10 | 600 | Li3Ni3Si2 | 10.699 | 58 | −70.13672 | −0.050 | 0.0386 |
| VASP | r2scan+rvv10 (spin) | 500 | Li3Si2Ni2 | 11.577 | 10 | −57.24528 |  | 0.0820 |
| VASP | r2scan+rvv10 | 600 | Li3Si2Ni2 | 11.524 | 16 | −57.27392 | −0.013 | 0.0049 |
| VASP | r2scan+rvv10 (spin) | 500 | Li3Si2Ni2 | 11.524 | 40 | −57.21179 |  | 0.0686 |
| VASP | r2scan+rvv10 | 500 | Li3Si2Ni2 | 11.524 | 40 | −57.21179 |  | 0.0682 |
| VASP | r2scan+rvv10 | 600 | Li3Si2Ni2 | 11.524 | 72 | −57.29215 | −0.075 | 0.0496 |
| VASP | r2scan+rvv10 (spin) | 500 | Li4In2 | 18.707 | 16 | −62.73301 |  | 0.0625 |
| VASP | r2scan+rvv10 | 600 | Li4In2 | 18.393 | 24 | −62.84043 | −0.026 | 0.0091 |
| VASP | r2scan+rvv10 | 600 | Li4In2 | 18.393 | 80 | −62.80805 | −0.064 | 0.0248 |
